# Phonons of PdCl2 in DFT: TlPd2Cl5

Calculated with VASP (r²SCAN+rVV10) and phonopy.

## The displacements

| Run | Atom | Displacement (Å) | Energy above the undisplaced cell (meV) | Restoring force over displacement (eV/Å²) | Electronic steps |
| --- | --- | --- | --- | --- | --- |
| 1 | Cl 1 | −0.0068 −0.0147 −0.0118 | 0.77 | 3.743 | 11 |
| 2 | Cl 1 | 0.0068 −0.0147 0.0118 | 1.75 | 8.578 | 9 |
| 3 | Cl 1 | −0.0200 0.0000 0.0000 | 1.80 | 8.808 | 9 |
| 4 | Pd 33 | −0.0068 −0.0147 −0.0118 | 3.25 | 16.182 | 11 |
| 5 | Pd 33 | 0.0068 −0.0147 0.0118 | 1.44 | 7.149 | 11 |
| 6 | Pd 33 | −0.0200 0.0000 0.0000 | 2.90 | 14.489 | 9 |
| 7 | Cl 1 | 0.0068 0.0147 0.0118 | 0.75 | 3.766 | 9 |
| 8 | Cl 1 | −0.0068 0.0147 −0.0118 | 1.82 | 9.212 | 12 |
| 9 | Cl 1 | 0.0200 0.0000 −0.0000 | 1.65 | 8.375 | 11 |
| 10 | Pd 33 | 0.0068 0.0147 0.0118 | 3.25 | 16.191 | 11 |
| 11 | Pd 33 | −0.0068 0.0147 −0.0118 | 1.44 | 7.151 | 9 |
| 12 | Pd 33 | 0.0200 0.0000 −0.0000 | 2.90 | 14.491 | 11 |

## The run that the report quotes

```
DAV:   5    -0.554365681723E+03    0.89982E-03   -0.45136E-03  7272   0.477E-01    0.129E-01
DAV:   6    -0.554365765533E+03   -0.83810E-04   -0.12867E-03  7840   0.137E-01    0.773E-02
DAV:   7    -0.554365779926E+03   -0.14393E-04   -0.13121E-04  7968   0.661E-02    0.521E-02
DAV:   8    -0.554365778180E+03    0.17462E-05   -0.21204E-05  7008   0.291E-02    0.282E-02
DAV:   9    -0.554365780008E+03   -0.18283E-05   -0.64087E-06  4016   0.132E-02    0.114E-02
DAV:  10    -0.554365776446E+03    0.35624E-05   -0.33388E-06  3440   0.798E-03    0.350E-03
DAV:  11    -0.554365775678E+03    0.76769E-06   -0.11015E-06  2952   0.676E-03
   1 F= -.55436578E+03 E0= -.55436578E+03  d E =-.776173E-11
```

```
  FREE ENERGIE OF THE ION-ELECTRON SYSTEM (eV)
  ---------------------------------------------------
  free  energy   TOTEN  =      -554.36577568 eV

  energy  without entropy=     -554.36577568  energy(sigma->0) =     -554.36577568
 POSITION                                       TOTAL-FORCE (eV/Angst)
 -----------------------------------------------------------------------------------
     -0.97158     -2.90832     -1.13628         0.003689     -0.000437     -0.001085
     -0.97158     -6.74455     -1.13628         0.004224      0.000999     -0.000098
     -0.97158    -10.58079     -1.13628         0.003531      0.000496     -0.001393
      2.57315     -6.74455      5.00166         0.109642      0.043072     -0.041387
     -6.48534     -2.90832     -1.12927         0.003057      0.000648     -0.001342
     -6.48534     -6.74455     -1.12927         0.004983      0.000433      0.000309
     -6.48534    -10.58079     -1.12927         0.004593      0.001181     -0.001177
     -2.94062     -6.74455      5.00867         0.003940      0.000858     -0.000096
     -0.01295     -8.66267      4.20876         0.050396      0.020855      0.034808
     -3.55767     -4.82644     -1.92918        -0.003704      0.000993      0.001112
     -3.55767     -8.66267     -1.92918        -0.003952     -0.000033      0.000400
     -3.55767    -12.49890     -1.92918        -0.004468      0.001653      0.000816
     -5.52671     -8.66267      4.21578        -0.004017      0.000012      0.000475
     -9.07143     -4.82644     -1.92216        -0.001177      0.001583      0.002197
     -9.07143     -8.66267     -1.92216        -0.002916     -0.000143      0.000811
     -9.07143    -12.49890     -1.92216        -0.004139      0.001089      0.000905
    -10.05595     -8.60038      1.15032        -0.003194     -0.001624      0.000281
    -10.05595    -12.43662      1.15032        -0.003794     -0.000800      0.001353
    -13.60067     -8.60038     -4.98763        -0.004192     -0.001256      0.000020
    -10.05595     -4.76415      1.15032        -0.002301     -0.000244      0.001296
     -4.54219     -8.60038      1.14330        -0.003977     -0.001124     -0.000049
     -4.54219    -12.43662      1.14330        -0.003171     -0.001845      0.001569
     -8.08691     -8.60038     -4.99464         0.094652      0.036230     -0.036664
     -4.54219     -4.76415      1.14330        -0.003296     -0.001045      0.001255
     -7.46986    -10.51850      1.94321         0.006015     -0.000835     -0.000036
    -11.01458     -6.68227     -4.19473         0.003817     -0.000075     -0.000339
     -7.46986     -2.84603      1.94321         0.003119     -0.001363     -0.001237
     -7.46986     -6.68227      1.94321         0.005017     -0.000344     -0.000139
     -1.95610    -10.51850      1.93619         0.003528     -0.001444     -0.001105
     -5.50082     -6.68227     -4.20175         0.059323      0.021907      0.035700
     -1.95610     -2.84603      1.93619         0.002919     -0.000785     -0.001437
     -1.95610     -6.68227      1.93619         0.003906     -0.000124     -0.000452
     -2.73688      0.00000      0.00348        -0.289792     -0.115706      0.026896
     -2.75688     -3.83623      0.00351        -0.000583      0.000918      0.000335
     -2.75688     -7.67247      0.00351        -0.000065      0.000306      0.000258
     -2.75688    -11.50870      0.00351        -0.000623      0.001038      0.000399
     -8.27065      0.00000      0.01052         0.001161      0.000525     -0.000269
     -8.27065     -3.83623      0.01052        -0.000241      0.000324     -0.000125
     -8.27065     -7.67247      0.01052        -0.000230     -0.001718     -0.000707
     -8.27065    -11.50870      0.01052        -0.000295      0.000331     -0.000074
      1.77236     -9.59059      3.06897        -0.007735     -0.001653     -0.012062
     -1.77236     -5.75435     -3.06897         0.000071     -0.000222     -0.000106
     -1.77236     -9.59059     -3.06897         0.000114     -0.000378      0.000416
      1.77236     -5.75435      3.06897        -0.007995     -0.000183      0.000988
     -3.74140     -9.59059      3.07599         0.000141     -0.000230      0.000115
     -7.28613     -5.75435     -3.06195        -0.008105     -0.001475     -0.012486
     -7.28613     -9.59059     -3.06195        -0.007945      0.000037      0.001016
     -3.74140     -5.75435      3.07599         0.000069     -0.000403      0.000135
 -----------------------------------------------------------------------------------
    total drift:                                0.000262     -0.000086      0.000115
```

## Frequencies at the wave vectors that the supercell holds, in THz

(−0.250, 0.500, 0.000): 1.27 1.46 1.56 2.11 3.12 3.40 4.26 4.79 4.96 5.32 7.01 8.30 8.42 9.11 9.76 10.02 10.16 10.20

(0.000, 0.500, 0.500): 1.46 1.46 2.22 2.22 3.90 3.90 4.02 4.02 4.24 4.24 8.33 8.33 8.60 8.60 9.62 9.62 10.13 10.13

(−0.250, 0.000, 0.500): 1.76 1.76 2.50 2.50 3.57 3.57 4.08 4.08 4.87 4.87 7.85 7.85 8.90 8.90 9.59 9.59 10.24 10.24

(0.500, 0.000, 0.000): 2.08 2.08 2.45 2.45 3.03 3.03 4.15 4.15 5.14 5.14 7.66 7.66 9.04 9.04 9.73 9.73 10.22 10.22

(0.500, 0.500, 0.500): 2.18 2.18 2.74 2.74 3.50 3.50 4.02 4.02 5.18 5.18 7.62 7.62 9.21 9.21 9.23 9.23 10.41 10.41

Further known sources of error: the phonons' missing dipole–dipole term.
